# A comparison of methods: K3TaNbRuO9

The nominal charges in K3TaNbRuO9 are K +1, Ta +5, Nb +5, Ru +5 and O -2.

VASP's OUTCAR for polymorph F1, relaxed in r2SCAN+D3(BJ)
  FREE ENERGIE OF THE ION-ELECTRON SYSTEM (eV)
  ---------------------------------------------------
  free  energy   TOTEN  =      -876.24569752 eV
  energy  without entropy=     -876.24569752  energy(sigma->0) =     -876.24569752
 Edisp (eV)   -6.72730
  in kB      -3.65187    -3.63431    -3.47761    -0.06541    -0.00225    -0.01632
  external pressure =       -3.59 kB  Pullay stress =        0.00 kB
 VOLUME and BASIS-vectors are now :
 -----------------------------------------------------------------------------
  energy-cutoff  :      600.00
  volume of cell :      741.06
      direct lattice vectors                 reciprocal lattice vectors
     8.830434848 -0.000184640  0.000485501     0.113242348  0.023055970  0.051660724
    -1.766131356  8.674049660  0.000236858    -0.000000417  0.115284916  0.051420692
    -3.534964087 -4.315205819  9.674639649    -0.000005683 -0.000003979  0.103359172
  length of vectors
     8.830434863  8.852025617 11.167614996     0.126586877  0.126232719  0.103359172

VASP's OUTCAR for polymorph F1, relaxed in r2SCAN+D4
  FREE ENERGIE OF THE ION-ELECTRON SYSTEM (eV)
  ---------------------------------------------------
  free  energy   TOTEN  =      -873.48356458 eV
  energy  without entropy=     -873.48356458  energy(sigma->0) =     -873.48356458
  Edisp (eV):   -3.94342
  in kB      -3.54291    -3.83564    -3.39350    -0.03781    -0.12306     0.00873
  external pressure =       -3.59 kB  Pullay stress =        0.00 kB
 VOLUME and BASIS-vectors are now :
 -----------------------------------------------------------------------------
  energy-cutoff  :      600.00
  volume of cell :      744.63
      direct lattice vectors                 reciprocal lattice vectors
     8.838006064 -0.001626770  0.003043567     0.113134177  0.023000295  0.051541337
    -1.769061762  8.695433368  0.002790261     0.000003498  0.114987143  0.051301935
    -3.534488396 -4.321705057  9.686825332    -0.000035547 -0.000040348  0.103202024
  length of vectors
     8.838006737  8.873564603 11.180533432     0.126431266  0.125912397  0.103202038

VASP's OUTCAR for polymorph F2, relaxed in r2SCAN+D3(BJ)
  FREE ENERGIE OF THE ION-ELECTRON SYSTEM (eV)
  ---------------------------------------------------
  free  energy   TOTEN  =      -875.65920762 eV
  energy  without entropy=     -875.65920762  energy(sigma->0) =     -875.65920762
 Edisp (eV)   -6.54068
  in kB      -3.07904    -3.02451    -3.34058    -0.01835     0.09637     0.18687
  external pressure =       -3.15 kB  Pullay stress =        0.00 kB
 VOLUME and BASIS-vectors are now :
 -----------------------------------------------------------------------------
  energy-cutoff  :      600.00
  volume of cell :      761.21
      direct lattice vectors                 reciprocal lattice vectors
     6.901484720  0.001349899  0.000265316     0.144897815 -0.001559328 -0.029957896
     0.104672727  9.721299375  0.000272079    -0.000019571  0.102867518 -0.014297459
     2.362779542  1.577417411 11.345986316    -0.000003388 -0.000002430  0.088137938
  length of vectors
     6.901484857  9.721862887 11.696254885     0.147970550  0.103856362  0.088137938

VASP's OUTCAR for polymorph F2, relaxed in r2SCAN+D4
  FREE ENERGIE OF THE ION-ELECTRON SYSTEM (eV)
  ---------------------------------------------------
  free  energy   TOTEN  =      -872.98169858 eV
  energy  without entropy=     -872.98169858  energy(sigma->0) =     -872.98169858
  Edisp (eV):   -3.84268
  in kB      -3.47412    -3.26375    -3.59468    -0.30560    -0.01513    -0.00473
  external pressure =       -3.44 kB  Pullay stress =        0.00 kB
 VOLUME and BASIS-vectors are now :
 -----------------------------------------------------------------------------
  energy-cutoff  :      600.00
  volume of cell :      763.88
      direct lattice vectors                 reciprocal lattice vectors
     6.910052738 -0.000651949  0.001905503     0.144724816 -0.001560802 -0.029979170
     0.105157799  9.733512236  0.000895898     0.000013631  0.102739005 -0.014281386
     2.369800098  1.578528864 11.358056809    -0.000024281 -0.000007842  0.088049385
  length of vectors
     6.910053031  9.734080306 11.709532884     0.147805477  0.103726859  0.088049389

VASP's OUTCAR for polymorph F2, relaxed in r2SCAN+rVV10
  FREE ENERGIE OF THE ION-ELECTRON SYSTEM (eV)
  ---------------------------------------------------
  free  energy   TOTEN  =      -855.86688619 eV
  energy  without entropy=     -855.86688619  energy(sigma->0) =     -855.86688619
  in kB      -3.41662    -3.59955    -3.75634     0.32577     0.10664     0.11779
  external pressure =       -3.59 kB  Pullay stress =        0.00 kB
 VOLUME and BASIS-vectors are now :
 -----------------------------------------------------------------------------
  energy-cutoff  :      600.00
  volume of cell :      761.28
      direct lattice vectors                 reciprocal lattice vectors
     6.900588355 -0.016034073 -0.006769879     0.144881363 -0.001849485 -0.030089400
     0.125352064  9.721135404  0.006051285     0.000225080  0.102874596 -0.014226614
     2.376509306  1.563963394 11.346832231     0.000086321 -0.000055967  0.088119959
  length of vectors
     6.900610304  9.721945449 11.698050251     0.147984465  0.103853886  0.088120019

VASP's OUTCAR for polymorph F3, relaxed in r2SCAN+D3(BJ)
  FREE ENERGIE OF THE ION-ELECTRON SYSTEM (eV)
  ---------------------------------------------------
  free  energy   TOTEN  =      -437.67806810 eV
  energy  without entropy=     -437.67806810  energy(sigma->0) =     -437.67806810
 Edisp (eV)   -3.11204
  in kB      -3.54013    -3.54013    -3.27484    -0.00000     0.00000     0.00000
  external pressure =       -3.45 kB  Pullay stress =        0.00 kB
 VOLUME and BASIS-vectors are now :
 -----------------------------------------------------------------------------
  energy-cutoff  :      600.00
  volume of cell :      398.81
      direct lattice vectors                 reciprocal lattice vectors
     5.724043431 -0.000000000  0.000000000     0.174701679  0.100864062  0.000000000
    -2.862021715  4.957167024  0.000000000     0.000000000  0.201728123  0.000000000
     0.000000000  0.000000000 14.054984151     0.000000000  0.000000000  0.071149138
  length of vectors
     5.724043431  5.724043431 14.054984151     0.201728123  0.201728123  0.071149138

VASP's OUTCAR for polymorph F3, relaxed in r2SCAN+D4
  FREE ENERGIE OF THE ION-ELECTRON SYSTEM (eV)
  ---------------------------------------------------
  free  energy   TOTEN  =      -436.40984895 eV
  energy  without entropy=     -436.40984895  energy(sigma->0) =     -436.40984895
  Edisp (eV):   -1.83264
  in kB      -3.36937    -3.36937    -3.19219    -0.00000     0.00000    -0.00000
  external pressure =       -3.31 kB  Pullay stress =        0.00 kB
 VOLUME and BASIS-vectors are now :
 -----------------------------------------------------------------------------
  energy-cutoff  :      600.00
  volume of cell :      400.56
      direct lattice vectors                 reciprocal lattice vectors
     5.733574421 -0.000000000  0.000000000     0.174411271  0.100696394  0.000000000
    -2.866787211  4.965421103  0.000000000     0.000000000  0.201392788  0.000000000
     0.000000000  0.000000000 14.069639171     0.000000000  0.000000000  0.071075028
  length of vectors
     5.733574421  5.733574421 14.069639171     0.201392788  0.201392788  0.071075028

VASP's OUTCAR for KNbO3, relaxed in r2SCAN+D3(BJ)
  FREE ENERGIE OF THE ION-ELECTRON SYSTEM (eV)
  ---------------------------------------------------
  free  energy   TOTEN  =       -67.17635162 eV
  energy  without entropy=      -67.17635162  energy(sigma->0) =      -67.17635162
 Edisp (eV)   -0.57660
  in kB      -3.26400    -3.26400    -3.37221    -0.00000    -0.00000    -0.00000
  external pressure =       -3.30 kB  Pullay stress =        0.00 kB
 VOLUME and BASIS-vectors are now :
 -----------------------------------------------------------------------------
  energy-cutoff  :      600.00
  volume of cell :       64.30
      direct lattice vectors                 reciprocal lattice vectors
     2.829691820  1.633723334  2.318213465     0.176697687  0.102016457  0.143788887
    -2.829691820  1.633723334  2.318213465    -0.176697687  0.102016457  0.143788887
    -0.000000000 -3.267446668  2.318213465     0.000000000 -0.204032915  0.143788887
  length of vectors
     4.006285237  4.006285237  4.006285237     0.249609043  0.249609043  0.249609043

VASP's OUTCAR for KNbO3, relaxed in r2SCAN+D4
  FREE ENERGIE OF THE ION-ELECTRON SYSTEM (eV)
  ---------------------------------------------------
  free  energy   TOTEN  =       -66.92634665 eV
  energy  without entropy=      -66.92634665  energy(sigma->0) =      -66.92634665
  Edisp (eV):   -0.32425
  in kB      -3.56868    -3.56868    -3.65037     0.00000    -0.00000     0.00000
  external pressure =       -3.60 kB  Pullay stress =        0.00 kB
 VOLUME and BASIS-vectors are now :
 -----------------------------------------------------------------------------
  energy-cutoff  :      600.00
  volume of cell :       64.62
      direct lattice vectors                 reciprocal lattice vectors
     2.834148420  1.636296353  2.322483984     0.176419836  0.101856040  0.143524492
    -2.834148420  1.636296353  2.322483984    -0.176419836  0.101856040  0.143524492
     0.000000000 -3.272592707  2.322483984     0.000000000 -0.203712080  0.143524492
  length of vectors
     4.012953387  4.012953387  4.012953387     0.249194485  0.249194485  0.249194485

VASP's OUTCAR for KTaO3, relaxed in r2SCAN+D3(BJ)
  FREE ENERGIE OF THE ION-ELECTRON SYSTEM (eV)
  ---------------------------------------------------
  free  energy   TOTEN  =       -92.85024772 eV
  energy  without entropy=      -92.85024772  energy(sigma->0) =      -92.85024772
 Edisp (eV)   -0.56660
  in kB      -2.79250    -2.79250    -2.79250     0.00000    -0.00000     0.00000
  external pressure =       -2.79 kB  Pullay stress =        0.00 kB
 VOLUME and BASIS-vectors are now :
 -----------------------------------------------------------------------------
  energy-cutoff  :      600.00
  volume of cell :       63.13
      direct lattice vectors                 reciprocal lattice vectors
     3.981820062  0.000000000  0.000000000     0.251141434  0.000000000  0.000000000
     0.000000000  3.981820062  0.000000000     0.000000000  0.251141434  0.000000000
     0.000000000  0.000000000  3.981820062     0.000000000  0.000000000  0.251141434
  length of vectors
     3.981820062  3.981820062  3.981820062     0.251141434  0.251141434  0.251141434

VASP's OUTCAR for KTaO3, relaxed in r2SCAN+D4
  FREE ENERGIE OF THE ION-ELECTRON SYSTEM (eV)
  ---------------------------------------------------
  free  energy   TOTEN  =       -92.58686851 eV
  energy  without entropy=      -92.58686851  energy(sigma->0) =      -92.58686851
  Edisp (eV):   -0.30203
  in kB      -2.25528    -2.25528    -2.25528    -0.00000     0.00000     0.00000
  external pressure =       -2.26 kB  Pullay stress =        0.00 kB
 VOLUME and BASIS-vectors are now :
 -----------------------------------------------------------------------------
  energy-cutoff  :      600.00
  volume of cell :       63.32
      direct lattice vectors                 reciprocal lattice vectors
     3.985755199 -0.000000000  0.000000000     0.250893482  0.000000000  0.000000000
     0.000000000  3.985755199  0.000000000     0.000000000  0.250893482 -0.000000000
     0.000000000  0.000000000  3.985755199    -0.000000000  0.000000000  0.250893482
  length of vectors
     3.985755199  3.985755199  3.985755199     0.250893482  0.250893482  0.250893482

VASP's OUTCAR for RuO2, relaxed in r2SCAN+D3(BJ)
  FREE ENERGIE OF THE ION-ELECTRON SYSTEM (eV)
  ---------------------------------------------------
  free  energy   TOTEN  =       -82.16907962 eV
  energy  without entropy=      -82.15325206  energy(sigma->0) =      -82.16116584
 Edisp (eV)   -0.63311
  in kB      -7.07293    -7.07293    -6.82421    -0.00000     0.00000     0.00000
  external pressure =       -6.99 kB  Pullay stress =        0.00 kB
 VOLUME and BASIS-vectors are now :
 -----------------------------------------------------------------------------
  energy-cutoff  :      600.00
  volume of cell :       62.01
      direct lattice vectors                 reciprocal lattice vectors
     0.000000000  0.000000000  3.104468290     0.000000000  0.000000000  0.322116352
     4.469208495  0.000000000  0.000000000     0.223753267  0.000000000  0.000000000
     0.000000000  4.469208495  0.000000000     0.000000000  0.223753267  0.000000000
  length of vectors
     3.104468290  4.469208495  4.469208495     0.322116352  0.223753267  0.223753267

VASP's OUTCAR for RuO2, relaxed in r2SCAN+D4
  FREE ENERGIE OF THE ION-ELECTRON SYSTEM (eV)
  ---------------------------------------------------
  free  energy   TOTEN  =       -82.12428906 eV
  energy  without entropy=      -82.10845919  energy(sigma->0) =      -82.11637412
  Edisp (eV):   -0.58796
  in kB      -7.01676    -7.01676    -6.73165     0.00000     0.00000     0.00000
  external pressure =       -6.92 kB  Pullay stress =        0.00 kB
 VOLUME and BASIS-vectors are now :
 -----------------------------------------------------------------------------
  energy-cutoff  :      600.00
  volume of cell :       62.04
      direct lattice vectors                 reciprocal lattice vectors
     0.000000000  0.000000000  3.105057769     0.000000000  0.000000000  0.322055200
     4.469885609  0.000000000  0.000000000     0.223719372  0.000000000  0.000000000
     0.000000000  4.469885609  0.000000000     0.000000000  0.223719372  0.000000000
  length of vectors
     3.105057769  4.469885609  4.469885609     0.322055200  0.223719372  0.223719372

VASP's OUTCAR for K2RuO4, relaxed in r2SCAN+D3(BJ)
  FREE ENERGIE OF THE ION-ELECTRON SYSTEM (eV)
  ---------------------------------------------------
  free  energy   TOTEN  =      -618.46393208 eV
  energy  without entropy=     -618.46393208  energy(sigma->0) =     -618.46393208
 Edisp (eV)   -4.73353
  in kB      -2.77202    -2.86755    -2.68986     0.00000     0.00000     0.02100
  external pressure =       -2.78 kB  Pullay stress =        0.00 kB
 VOLUME and BASIS-vectors are now :
 -----------------------------------------------------------------------------
  energy-cutoff  :      600.00
  volume of cell :      873.47
      direct lattice vectors                 reciprocal lattice vectors
    -0.000000000 -7.267483265  0.000000000     0.000000000 -0.137599216  0.000000000
   -11.633818884  0.000000000  0.001389369    -0.085961920  0.000000000 -0.047073830
     5.657728698 -0.000000000-10.331626216    -0.000011560  0.000000000 -0.096796514
  length of vectors
     7.267483265 11.633818967 11.779320620     0.137599216  0.098007128  0.096796515

VASP's OUTCAR for K2RuO4, relaxed in r2SCAN+D4
  FREE ENERGIE OF THE ION-ELECTRON SYSTEM (eV)
  ---------------------------------------------------
  free  energy   TOTEN  =      -616.60899863 eV
  energy  without entropy=     -616.60899863  energy(sigma->0) =     -616.60899863
  Edisp (eV):   -2.85238
  in kB      -2.74971    -2.88165    -2.68402     0.00000     0.00000     0.01223
  external pressure =       -2.77 kB  Pullay stress =        0.00 kB
 VOLUME and BASIS-vectors are now :
 -----------------------------------------------------------------------------
  energy-cutoff  :      600.00
  volume of cell :      879.39
      direct lattice vectors                 reciprocal lattice vectors
     0.000000000 -7.277788682  0.000000000     0.000000000 -0.137404374  0.000000000
   -11.661663182  0.000000000  0.005205274    -0.085772024  0.000000000 -0.046963079
     5.674653203  0.000000000-10.364024214    -0.000043079  0.000000000 -0.096511204
  length of vectors
     7.277788682 11.661664344 11.815865897     0.137404374  0.097787376  0.096511214

VASP's OUTCAR for K3Ru2O6, relaxed in r2SCAN+D3(BJ)
  FREE ENERGIE OF THE ION-ELECTRON SYSTEM (eV)
  ---------------------------------------------------
  free  energy   TOTEN  =      -257.60621940 eV
  energy  without entropy=     -257.58737994  energy(sigma->0) =     -257.59679967
 Edisp (eV)   -1.96873
  in kB      -3.92650    -3.92650    -2.60064    -0.00001     0.00000    -0.00000
  external pressure =       -3.48 kB  Pullay stress =        0.00 kB
 VOLUME and BASIS-vectors are now :
 -----------------------------------------------------------------------------
  energy-cutoff  :      600.00
  volume of cell :      344.40
      direct lattice vectors                 reciprocal lattice vectors
     5.402934975  3.119385962  3.405708163     0.092542295  0.053429319  0.097874896
    -5.402934975  3.119385962  3.405708163    -0.092542295  0.053429319  0.097874896
     0.000000000 -6.238771925  3.405708163    -0.000000000 -0.106858637  0.097874896
  length of vectors
     7.107821271  7.107821271  7.107821271     0.144907777  0.144907777  0.144907777

VASP's OUTCAR for K3Ru2O6, relaxed in r2SCAN+D4
  FREE ENERGIE OF THE ION-ELECTRON SYSTEM (eV)
  ---------------------------------------------------
  free  energy   TOTEN  =      -256.83448043 eV
  energy  without entropy=     -256.81569896  energy(sigma->0) =     -256.82508970
  Edisp (eV):   -1.18906
  in kB      -3.20759    -3.20759    -2.70328    -0.00001     0.00000    -0.00000
  external pressure =       -3.04 kB  Pullay stress =        0.00 kB
 VOLUME and BASIS-vectors are now :
 -----------------------------------------------------------------------------
  energy-cutoff  :      600.00
  volume of cell :      346.23
      direct lattice vectors                 reciprocal lattice vectors
     5.414566475  3.126101412  3.409201728     0.092343496  0.053314543  0.097774599
    -5.414566475  3.126101412  3.409201728    -0.092343496  0.053314543  0.097774599
     0.000000000 -6.252202824  3.409201728    -0.000000000 -0.106629085  0.097774599
  length of vectors
     7.121284756  7.121284756  7.121284756     0.144670778  0.144670778  0.144670778

VASP's OUTCAR for K3Ru2O6, relaxed in r2SCAN+rVV10
  FREE ENERGIE OF THE ION-ELECTRON SYSTEM (eV)
  ---------------------------------------------------
  free  energy   TOTEN  =      -250.1589111294 eV
  energy  without entropy=     -250.1387653295  energy(sigma->0) =     -250.14883823
  in kB       -2.7328182     -2.7328182     -2.9763495     -0.0000054      0.0000000      0.0000000
  external PRESSURE =      -2.8139953 kB  Pullay stress =       0.0000000 kB
 VOLUME and BASIS-vectors are now :
 -----------------------------------------------------------------------------
  energy-cutoff  :      600.00
  volume of cell :      343.31
      direct lattice vectors                 reciprocal lattice vectors
     5.394257697  3.114376134  3.405872018     0.092691159  0.053515266  0.097870188
    -5.394257697  3.114376134  3.405872018    -0.092691159  0.053515266  0.097870188
     0.000000000 -6.228752267  3.405872018     0.000000000 -0.107030532  0.097870188
  length of vectors
     7.099106916  7.099106916  7.099106916     0.145031405  0.145031405  0.145031405

VASP's OUTCAR for K3Ru2O8, relaxed in r2SCAN+D3(BJ)
  FREE ENERGIE OF THE ION-ELECTRON SYSTEM (eV)
  ---------------------------------------------------
  free  energy   TOTEN  =      -142.87804047 eV
  energy  without entropy=     -142.83680525  energy(sigma->0) =     -142.85742286
 Edisp (eV)   -0.94410
  in kB      -2.96060    -2.96060    -2.94982    -0.00000    -0.00000    -0.00000
  external pressure =       -2.96 kB  Pullay stress =        0.00 kB
 VOLUME and BASIS-vectors are now :
 -----------------------------------------------------------------------------
  energy-cutoff  :      600.00
  volume of cell :      211.62
      direct lattice vectors                 reciprocal lattice vectors
    -2.928131385  5.071672330  0.000000000    -0.170757365  0.098586811  0.046782890
     2.928131385  5.071672330  0.000000000     0.170757365  0.098586811  0.046782890
     0.000000000  3.381114887 -7.125112015     0.000000000  0.000000000 -0.140348671
  length of vectors
     5.856262770  5.856262770  7.886644350     0.202647664  0.202647664  0.140348671

VASP's OUTCAR for K3Ru2O8, relaxed in r2SCAN+D4
  FREE ENERGIE OF THE ION-ELECTRON SYSTEM (eV)
  ---------------------------------------------------
  free  energy   TOTEN  =      -142.57340303 eV
  energy  without entropy=     -142.53166756  energy(sigma->0) =     -142.55253529
  Edisp (eV):   -0.63309
  in kB      -2.82227    -2.82227    -2.91567    -0.00000    -0.00000    -0.00000
  external pressure =       -2.85 kB  Pullay stress =        0.00 kB
 VOLUME and BASIS-vectors are now :
 -----------------------------------------------------------------------------
  energy-cutoff  :      600.00
  volume of cell :      213.37
      direct lattice vectors                 reciprocal lattice vectors
    -2.939066558  5.090612605  0.000000000    -0.170122041  0.098220006  0.046748078
     2.939066558  5.090612605  0.000000000     0.170122041  0.098220006  0.046748078
     0.000000000  3.393741737 -7.130417954    -0.000000000  0.000000000 -0.140244233
  length of vectors
     5.878133116  5.878133116  7.896856537     0.201925880  0.201925880  0.140244233

VASP's OUTCAR for K3Ru2O8, relaxed in r2SCAN+rVV10
  FREE ENERGIE OF THE ION-ELECTRON SYSTEM (eV)
  ---------------------------------------------------
  free  energy   TOTEN  =      -138.6725207579 eV
  energy  without entropy=     -138.6324662261  energy(sigma->0) =     -138.65249349
  in kB       -2.9820347     -2.9820347     -2.9803737      0.0000000      0.0000000     -0.0000000
  external PRESSURE =      -2.9814811 kB  Pullay stress =       0.0000000 kB
 VOLUME and BASIS-vectors are now :
 -----------------------------------------------------------------------------
  energy-cutoff  :      600.00
  volume of cell :      209.44
      direct lattice vectors                 reciprocal lattice vectors
    -5.828676375 -0.000000000  0.000000000    -0.171565538 -0.099053410  0.093650656
     2.914338187 -5.047781811  0.000000000     0.000000000 -0.198106819  0.046825328
     2.914338187  1.682593937  7.118654533    -0.000000000  0.000000000  0.140475984
  length of vectors
     5.828676375  5.828676375  7.873990843     0.219127263  0.203565526  0.140475984

VASP's OUTCAR for KRu4O8, relaxed in r2SCAN+D3(BJ)
  FREE ENERGIE OF THE ION-ELECTRON SYSTEM (eV)
  ---------------------------------------------------
  free  energy   TOTEN  =      -174.97857604 eV
  energy  without entropy=     -174.96426034  energy(sigma->0) =     -174.97141819
 Edisp (eV)   -1.39298
  in kB      -5.72243    -5.39409    -5.63038    -0.07673     0.38609     0.14366
  external pressure =       -5.58 kB  Pullay stress =        0.00 kB
 VOLUME and BASIS-vectors are now :
 -----------------------------------------------------------------------------
  energy-cutoff  :      600.00
  volume of cell :      148.24
      direct lattice vectors                 reciprocal lattice vectors
     3.129146945 -0.002720226 -0.000663238     0.319510186 -0.058248055 -0.071211383
     1.254098879  6.872413227  0.005514050     0.000126505  0.145486091  0.000147941
     1.534493991 -0.008342346  6.891768810     0.000030647 -0.000122008  0.145093659
  length of vectors
     3.129148198  6.985904233  7.060539550     0.332491588  0.145486221  0.145093714

VASP's OUTCAR for KRu4O8, relaxed in r2SCAN+D4
  FREE ENERGIE OF THE ION-ELECTRON SYSTEM (eV)
  ---------------------------------------------------
  free  energy   TOTEN  =      -174.71573382 eV
  energy  without entropy=     -174.70146814  energy(sigma->0) =     -174.70860098
  Edisp (eV):   -1.12664
  in kB      -5.59672    -5.18261    -5.68559    -0.13960     0.37493     0.19876
  external pressure =       -5.49 kB  Pullay stress =        0.00 kB
 VOLUME and BASIS-vectors are now :
 -----------------------------------------------------------------------------
  energy-cutoff  :      600.00
  volume of cell :      148.66
      direct lattice vectors                 reciprocal lattice vectors
     3.130661393 -0.005283365 -0.001100029     0.319298624 -0.057901421 -0.071098568
     1.249085704  6.881206550  0.005621870     0.000245225  0.145278722  0.000142050
     1.534287669 -0.009334478  6.897978876     0.000050719 -0.000127636  0.144958546
  length of vectors
     3.130666045  6.993657862  7.066557745     0.332203540  0.145278999  0.144958611

VASP's OUTCAR for KRu4O8, relaxed in r2SCAN+rVV10
  FREE ENERGIE OF THE ION-ELECTRON SYSTEM (eV)
  ---------------------------------------------------
  free  energy   TOTEN  =      -170.6098457126 eV
  energy  without entropy=     -170.5951949789  energy(sigma->0) =     -170.60252035
  in kB       -6.1430945     -5.5887001     -6.0287945     -0.0769804      0.3298129      0.0620288
  external PRESSURE =      -5.9201964 kB  Pullay stress =       0.0000000 kB
 VOLUME and BASIS-vectors are now :
 -----------------------------------------------------------------------------
  energy-cutoff  :      600.00
  volume of cell :      147.93
      direct lattice vectors                 reciprocal lattice vectors
     3.130330263  0.005824584 -0.014489030     0.319305070 -0.070361698 -0.060701340
     1.523920200  6.883935193  0.036738559    -0.000264856  0.145317997  0.001196150
     1.292433327 -0.054121356  6.861274945     0.000675698 -0.000926686  0.145610919
  length of vectors
     3.130369213  7.050691189  6.982149161     0.332552476  0.145323161  0.145615436
